# Phonons of S15 in DFT: KAsPo3

Calculated with VASP (r²SCAN+rVV10) and phonopy.

## The displacements

| Run | Atom | Displacement (Å) | Energy above the undisplaced cell (meV) | Restoring force over displacement (eV/Å²) | Electronic steps |
| --- | --- | --- | --- | --- | --- |
| 1 | K 1 | −0.0064 0.0095 0.0164 | 0.01 | 0.664 | 11 |
| 2 | K 1 | −0.0107 0.0055 −0.0160 | 0.27 | 1.219 | 12 |
| 3 | K 1 | −0.0161 −0.0118 −0.0001 | 0.45 | 2.233 | 11 |
| 4 | K 4 | −0.0064 0.0095 0.0164 | 0.18 | 1.017 | 12 |
| 5 | K 4 | −0.0107 0.0055 −0.0160 | 0.53 | 2.078 | 12 |
| 6 | K 4 | −0.0161 −0.0118 −0.0001 | 0.57 | 2.559 | 11 |
| 7 | As 7 | −0.0064 0.0095 0.0164 | 0.89 | 6.102 | 12 |
| 8 | As 7 | −0.0107 0.0055 −0.0160 | 1.78 | 6.167 | 11 |
| 9 | As 7 | −0.0161 −0.0118 −0.0001 | 1.52 | 8.786 | 12 |
| 10 | As 10 | −0.0064 0.0095 0.0164 | 1.60 | 4.907 | 10 |
| 11 | As 10 | −0.0107 0.0055 −0.0160 | 0.04 | 7.065 | 11 |
| 12 | As 10 | −0.0161 −0.0118 −0.0001 | 1.73 | 7.743 | 11 |
| 13 | Po 13 | −0.0064 0.0095 0.0164 | −0.95 | 3.514 | 12 |
| 14 | Po 13 | −0.0107 0.0055 −0.0160 | 1.91 | 3.527 | 12 |
| 15 | Po 13 | −0.0161 −0.0118 −0.0001 | 3.18 | 3.764 | 12 |
| 16 | Po 16 | −0.0064 0.0095 0.0164 | 1.37 | 5.544 | 12 |
| 17 | Po 16 | −0.0107 0.0055 −0.0160 | 0.19 | 2.687 | 11 |
| 18 | Po 16 | −0.0161 −0.0118 −0.0001 | 0.47 | 2.581 | 11 |
| 19 | Po 19 | −0.0064 0.0095 0.0164 | −0.10 | 2.622 | 12 |
| 20 | Po 19 | −0.0107 0.0055 −0.0160 | 0.67 | 3.009 | 12 |
| 21 | Po 19 | −0.0161 −0.0118 −0.0001 | 1.14 | 4.512 | 11 |
| 22 | Po 22 | −0.0064 0.0095 0.0164 | 2.38 | 4.157 | 10 |
| 23 | Po 22 | −0.0107 0.0055 −0.0160 | 0.26 | 3.468 | 10 |
| 24 | Po 22 | −0.0161 −0.0118 −0.0001 | −2.33 | 3.048 | 11 |
| 25 | Po 25 | −0.0064 0.0095 0.0164 | 1.37 | 4.929 | 12 |
| 26 | Po 25 | −0.0107 0.0055 −0.0160 | 0.90 | 3.332 | 13 |
| 27 | Po 25 | −0.0161 −0.0118 −0.0001 | 1.32 | 5.388 | 11 |
| 28 | Po 28 | −0.0064 0.0095 0.0164 | 0.62 | 3.498 | 11 |
| 29 | Po 28 | −0.0107 0.0055 −0.0160 | 0.66 | 3.587 | 12 |
| 30 | Po 28 | −0.0161 −0.0118 −0.0001 | 0.64 | 3.417 | 12 |
| 31 | K 1 | 0.0064 −0.0095 −0.0164 | 0.24 | 0.545 | 11 |
| 32 | K 1 | 0.0107 −0.0055 0.0160 | 0.25 | 1.344 | 11 |
| 33 | K 1 | 0.0161 0.0118 0.0001 | 0.45 | 2.258 | 11 |
| 34 | K 4 | 0.0064 −0.0095 −0.0164 | 0.23 | 1.034 | 12 |
| 35 | K 4 | 0.0107 −0.0055 0.0160 | 0.29 | 2.001 | 11 |
| 36 | K 4 | 0.0161 0.0118 0.0001 | 0.44 | 2.519 | 11 |
| 37 | As 7 | 0.0064 −0.0095 −0.0164 | 1.55 | 6.173 | 11 |
| 38 | As 7 | 0.0107 −0.0055 0.0160 | 0.67 | 6.047 | 11 |
| 39 | As 7 | 0.0161 0.0118 0.0001 | 1.97 | 8.657 | 11 |
| 40 | As 10 | 0.0064 −0.0095 −0.0164 | 0.39 | 5.086 | 12 |
| 41 | As 10 | 0.0107 −0.0055 0.0160 | 2.77 | 7.098 | 12 |
| 42 | As 10 | 0.0161 0.0118 0.0001 | 1.31 | 7.610 | 12 |
| 43 | Po 13 | 0.0064 −0.0095 −0.0164 | 2.31 | 3.318 | 12 |
| 44 | Po 13 | 0.0107 −0.0055 0.0160 | −0.51 | 3.510 | 11 |
| 45 | Po 13 | 0.0161 0.0118 0.0001 | −1.63 | 3.891 | 11 |
| 46 | Po 16 | 0.0064 −0.0095 −0.0164 | 0.74 | 5.067 | 12 |
| 47 | Po 16 | 0.0107 −0.0055 0.0160 | 0.89 | 2.673 | 12 |
| 48 | Po 16 | 0.0161 0.0118 0.0001 | 0.55 | 2.508 | 11 |
| 49 | Po 19 | 0.0064 −0.0095 −0.0164 | 1.18 | 2.778 | 12 |
| 50 | Po 19 | 0.0107 −0.0055 0.0160 | 0.54 | 2.987 | 11 |
| 51 | Po 19 | 0.0161 0.0118 0.0001 | 0.68 | 4.531 | 12 |
| 52 | Po 22 | 0.0064 −0.0095 −0.0164 | −0.66 | 4.470 | 11 |
| 53 | Po 22 | 0.0107 −0.0055 0.0160 | 1.15 | 3.605 | 11 |
| 54 | Po 22 | 0.0161 0.0118 0.0001 | 3.53 | 3.003 | 11 |
| 55 | Po 25 | 0.0064 −0.0095 −0.0164 | 0.64 | 5.187 | 12 |
| 56 | Po 25 | 0.0107 −0.0055 0.0160 | 0.41 | 3.231 | 11 |
| 57 | Po 25 | 0.0161 0.0118 0.0001 | 0.78 | 5.228 | 11 |
| 58 | Po 28 | 0.0064 −0.0095 −0.0164 | 0.74 | 3.310 | 12 |
| 59 | Po 28 | 0.0107 −0.0055 0.0160 | 0.77 | 3.535 | 11 |
| 60 | Po 28 | 0.0161 0.0118 0.0001 | 0.68 | 3.214 | 11 |

## The run that the report quotes

```
DAV:   6    -0.120253635170E+04   -0.10973E-03   -0.31911E-03  6728   0.311E-01    0.245E-01
DAV:   7    -0.120253641545E+04   -0.63742E-04   -0.81331E-04  6568   0.241E-01    0.667E-02
DAV:   8    -0.120253641771E+04   -0.22596E-05   -0.21555E-04  6400   0.130E-01    0.146E-02
DAV:   9    -0.120253642398E+04   -0.62778E-05   -0.88377E-05  6480   0.603E-02    0.798E-03
DAV:  10    -0.120253642611E+04   -0.21268E-05   -0.13526E-05  4952   0.285E-02    0.536E-03
DAV:  11    -0.120253642497E+04    0.11383E-05   -0.26498E-06  2808   0.151E-02    0.281E-03
DAV:  12    -0.120253642438E+04    0.58822E-06   -0.17389E-06  2800   0.867E-03
   1 F= -.12025364E+04 E0= -.12025364E+04  d E =-.172212E-07
```

```
  FREE ENERGIE OF THE ION-ELECTRON SYSTEM (eV)
  ---------------------------------------------------
  free  energy   TOTEN  =     -1202.53642438 eV

  energy  without entropy=    -1202.53642437  energy(sigma->0) =    -1202.53642437
 POSITION                                       TOTAL-FORCE (eV/Angst)
 -----------------------------------------------------------------------------------
     -7.13001      3.68459     -0.24950        -0.002782      0.002484      0.004055
    -10.99484     -3.75390     -0.25882        -0.003480      0.003512      0.003638
    -13.40564      3.71026     -0.28358        -0.001651      0.003736      0.002676
    -11.93352     -0.46157     -3.26870         0.005417      0.000406      0.005312
     -5.65789     -0.48724     -3.23462         0.005156     -0.000778      0.005223
    -12.70415     -3.23165      4.88211         0.005352     -0.000613      0.004179
     -7.12103     -0.79881      0.24640         0.154043      0.067175      0.022958
     -6.33425      1.98307     -7.90435        -0.003507     -0.016727      0.028769
    -13.38052     -0.76133      0.21238        -0.002885     -0.017577      0.028033
    -15.78134     -0.54043     -0.29093        -0.012707      0.034756     -0.062400
     -9.50571     -0.56611     -0.25685        -0.137150      0.036201     -0.073888
     -3.23008     -0.59178     -0.22277        -0.012336      0.036656     -0.062212
     -7.88298     -3.04129      1.57824         0.046111      0.050337      0.100547
    -10.29378      4.42287      1.55347         0.070352      0.107780      0.065518
    -14.15861     -3.01562      1.54415         0.070373      0.108993      0.064801
    -15.09047     -2.02961     -2.56620        -0.003125      0.001245     -0.018205
     -8.81484     -2.05528     -2.53211        -0.001182     -0.003288     -0.021144
     -5.72064      2.61313      5.62802        -0.004002      0.000866     -0.021786
    -12.69184     -3.65278     -5.21289        -0.006293      0.025534      0.019324
     -9.59764      1.01563      2.94724        -0.002256      0.029128      0.019715
     -3.32201      0.98996      2.98132        -0.009326      0.027551      0.019616
     -3.76104      1.89717     -1.25197        -0.069006     -0.153739     -0.032569
    -10.80730     -0.84723      6.86476        -0.068035     -0.152597     -0.034687
    -10.03667      1.92285     -1.28605        -0.063396     -0.148573     -0.031974
    -16.06323     -3.56086     -5.95470         0.025503     -0.012945     -0.005650
    -12.96903      1.10755      2.20543         0.025791     -0.011353     -0.004701
     -6.69340      1.08188      2.23951         0.014349     -0.036328     -0.030024
     -9.53434     -1.79242      4.13136        -0.011730      0.007609      0.004987
     -8.76371      0.97766     -4.01945        -0.002952      0.006815     -0.002125
     -5.66951      5.64607      4.14068        -0.004648      0.003735      0.002016
 -----------------------------------------------------------------------------------
    total drift:                               -0.009792     -0.010167     -0.000684
```

## Frequencies at the wave vectors that the supercell holds, in THz

(0.333, 0.333, −0.333): 0.55 0.65 0.72 0.83 1.01 1.11 1.13 1.27 1.35 1.52 1.57 1.69 1.78 2.01 2.06 2.26 2.38 2.58 2.70 2.90 3.04 3.13 3.43 3.85 4.30 4.62 4.78 5.11 5.24 7.46

Further known sources of error: the mesh of k-points or wave vectors.
